# Local structure and the atoms' vibrations: Ti2Sn3S7O28, polymorph S9

The nominal charges in Ti2Sn3S7O28 are Ti +4, Sn +2, S +6 and O -2.

Local structure and the atoms' vibrations of polymorph S9: near contacts, from the learned potential's harmonic phonons
| Pair | Contacts in the primitive cell | Mean length (Å) | Static variance (Å²) | Thermal σ² at 20 K (Å²) | At 300 K | Range of lengths (Å) | Range of σ² at 300 K |
| --- | --- | --- | --- | --- | --- | --- | --- |
| S–O | 26 | 1.469 | 0.0007 | 0.0014 | 0.0015 | 1.420 to 1.516 | 0.0012 to 0.0017 |
| Ti–O | 12 | 1.968 | 0.0169 | 0.0026 | 0.0040 | 1.677 to 2.137 | 0.0016 to 0.0057 |
| Sn–O | 12 | 2.129 | 0.0126 | 0.0026 | 0.0049 | 2.002 to 2.352 | 0.0027 to 0.0115 |

The atoms' vibrations in S9, where β is the reduced partition function ratio for a nominal isotope one unit heavier than the element's mean mass
| Element | Kinetic energy at 300 K (meV) | Mean force constant (N/m) | 1000 ln β per mass unit at 300 K | At 600 K |
| --- | --- | --- | --- | --- |
| O | 61.64 | 378 | 52.01 | 15.57 |
| S | 72.88 | 1195 | 39.90 | 12.38 |
| Ti | 49.11 | 448 | 8.18 | 2.24 |
| Sn | 41.07 | 230 | 0.74 | 0.19 |

Limits and warnings
The motion is harmonic, so the peaks are symmetric. These values have no error bar of their own.
With the force constants interpolated between the supercell's own wave vectors, S9 has imaginary modes down to 0.22i THz, which are left out of any sum that meets them. At q = (−1/21, −2/21, −2/21) in the conventional cell's reciprocal axes, interpolation gives 0.22i THz, and a supercell that holds that wave vector gives 0.33 THz. So that mode is an artefact of the interpolation.
In S9 43% of the rms force at 600 K isn't harmonic, so its values at that temperature and above are rough.
No separate long-range electric term is added to the phonons, so the splitting of longitudinal from transverse optical modes is missing at Γ and rough near it.

Wall time and hardware
The phonons, the pair distributions and the neutron spectra together, in the learned potential, for S9 (40 atoms in the cell): 67 s on one H100 and 20 CPU cores, both shared with up to five other calculations.
